# A pull to the peak of the stress for S2: LiAgH2O2

Its self-consistent runs. A gap that is reported also takes in k-points off these meshes
| Program | Functional | Cutoff (eV) | Cell | Å³/atom | k-points | Energy (eV) | Band edges on its mesh (eV) | Pressure (GPa) | Largest force (eV/Å) |
| --- | --- | --- | --- | --- | --- | --- | --- | --- | --- |
| Our DFT code | r2scan+rvv10 | 500 | Li4Ag4O8H8 | 9.263 | 26 | −35909.15727 | 6.1448 8.1501 | −0.227 | 0.0012 |
| Our DFT code | r2scan+rvv10 | 500 | Li4Ag4O8H8 | 9.392 | 26 | −35909.14728 | 5.9465 7.9631 | −0.958 | 0.0012 |
| Our DFT code | r2scan+rvv10 | 500 | Li4Ag4O8H8 | 9.293 | 26 | −35909.14909 | 6.0952 8.0664 | −0.566 | 0.0014 |
| Our DFT code | r2scan+rvv10 | 500 | Li4Ag4O8H8 | 9.263 | 26 | −35909.15477 | 6.1377 8.1479 | −0.289 | 0.0011 |
| Our DFT code | r2scan+rvv10 | 500 | Li4Ag4O8H8 | 9.261 | 26 | −35909.15739 | 6.1512 8.1541 | −0.201 | 0.0008 |
| Our DFT code | r2scan+rvv10 | 500 | Li4Ag4O8H8 | 9.261 | 26 | −35909.15739 | 6.1510 8.1536 | −0.203 | 0.0005 |
| Our DFT code | r2scan+rvv10 | 500 | Li4Ag4O8H8 | 9.366 | 26 | −35909.09200 | 6.0890 8.0518 | −0.109 | 0.0009 |
| Our DFT code | r2scan+rvv10 | 500 | Li4Ag4O8H8 | 9.481 | 26 | −35909.09872 | 5.9106 7.8913 | −0.753 | 0.0025 |
| Our DFT code | r2scan+rvv10 | 500 | Li4Ag4O8H8 | 9.474 | 26 | −35909.09877 | 5.9207 7.8986 | −0.719 | 0.0012 |
| Our DFT code | r2scan+rvv10 | 500 | Li4Ag4O8H8 | 9.754 | 26 | −35908.94462 | 5.6266 7.5707 | −0.967 | 0.0018 |
| Our DFT code | r2scan+rvv10 | 500 | Li4Ag4O8H8 | 9.783 | 26 | −35908.94531 | 5.5833 7.5347 | −1.084 | 0.0020 |
| Our DFT code | r2scan+rvv10 | 500 | Li4Ag4O8H8 | 9.791 | 26 | −35908.94543 | 5.5728 7.5251 | −1.115 | 0.0015 |
| Our DFT code | r2scan+rvv10 | 500 | Li4Ag4O8H8 | 10.104 | 26 | −35908.75808 | 5.2220 7.1810 | −1.149 | 0.0050 |
| Our DFT code | r2scan+rvv10 | 500 | Li4Ag4O8H8 | 10.114 | 26 | −35908.75870 | 5.2108 7.1644 | −1.207 | 0.0060 |
| Our DFT code | r2scan+rvv10 | 500 | Li4Ag4O8H8 | 10.112 | 26 | −35908.75873 | 5.2120 7.1653 | −1.200 | 0.0027 |
| Our DFT code | r2scan+rvv10 | 500 | Li4Ag4O8H8 | 10.429 | 26 | −35908.55400 | 4.8729 6.8497 | −1.469 | 0.0051 |
| Our DFT code | r2scan+rvv10 | 500 | Li4Ag4O8H8 | 10.398 | 26 | −35908.55605 | 4.9155 6.8732 | −1.396 | 0.0079 |
| Our DFT code | r2scan+rvv10 | 500 | Li4Ag4O8H8 | 10.383 | 26 | −35908.55634 | 4.9299 6.8871 | −1.332 | 0.0024 |
| Our DFT code | r2scan+rvv10 | 500 | Li4Ag4O8H8 | 10.647 | 26 | −35908.33874 | 4.6712 6.6384 | −1.589 | 0.0059 |
| Our DFT code | r2scan+rvv10 | 500 | Li4Ag4O8H8 | 10.583 | 26 | −35908.34020 | 4.7451 6.6972 | −1.390 | 0.0049 |
| Our DFT code | r2scan+rvv10 | 500 | Li4Ag4O8H8 | 10.582 | 26 | −35908.34012 | 4.7438 6.6985 | −1.392 | 0.0044 |
| Our DFT code | r2scan+rvv10 | 500 | Li4Ag4O8H8 | 10.771 | 26 | −35908.11401 | 4.5915 6.5308 | −1.561 | 0.0112 |
| Our DFT code | r2scan+rvv10 | 500 | Li4Ag4O8H8 | 10.740 | 26 | −35908.11432 | 4.6209 6.5562 | −1.479 | 0.0056 |
| Our DFT code | r2scan+rvv10 | 500 | Li4Ag4O8H8 | 10.740 | 26 | −35908.11406 | 4.6196 6.5557 | −1.489 | 0.0086 |
| Our DFT code | r2scan+rvv10 | 500 | Li4Ag4O8H8 | 10.886 | 26 | −35907.88197 | 4.5091 6.4340 | −1.652 | 0.0089 |
| Our DFT code | r2scan+rvv10 | 500 | Li4Ag4O8H8 | 10.854 | 26 | −35907.88274 | 4.5385 6.4598 | −1.585 | 0.0058 |
| Our DFT code | r2scan+rvv10 | 500 | Li4Ag4O8H8 | 10.837 | 26 | −35907.88296 | 4.5543 6.4777 | −1.533 | 0.0091 |
| Our DFT code | r2scan+rvv10 | 500 | Li4Ag4O8H8 | 10.813 | 26 | −35907.88279 | 4.5793 6.4932 | −1.507 | 0.0065 |
| Our DFT code | r2scan+rvv10 | 500 | Li4Ag4O8H8 | 10.831 | 26 | −35907.88300 | 4.5591 6.4792 | −1.543 | 0.0057 |
| Our DFT code | r2scan+rvv10 | 500 | Li4Ag4O8H8 | 10.907 | 26 | −35907.65029 | 4.5197 6.4195 | −1.709 | 0.0037 |
| Our DFT code | r2scan+rvv10 | 500 | Li4Ag4O8H8 | 10.868 | 26 | −35907.65086 | 4.5615 6.4525 | −1.626 | 0.0100 |
| Our DFT code | r2scan+rvv10 | 500 | Li4Ag4O8H8 | 10.863 | 26 | −35907.65099 | 4.5693 6.4622 | −1.581 | 0.0096 |
| Our DFT code | r2scan+rvv10 | 500 | Li4Ag4O8H8 | 10.879 | 26 | −35907.42681 | 4.5732 6.4570 | −1.830 | 0.0117 |
| Our DFT code | r2scan+rvv10 | 500 | Li4Ag4O8H8 | 10.770 | 26 | −35907.43315 | 4.6797 6.5609 | −1.656 | 0.0053 |
| Our DFT code | r2scan+rvv10 | 500 | Li4Ag4O8H8 | 10.410 | 26 | −35907.45555 | 5.0321 6.9091 | −1.316 | 0.0067 |
| Our DFT code | r2scan+rvv10 | 500 | Li4Ag4O8H8 | 9.986 | 26 | −35907.91772 | 5.4491 7.3215 | −1.764 | 0.0042 |
| Our DFT code | r2scan+rvv10 | 500 | Li4Ag4O8H8 | 9.560 | 26 | −35907.97292 | 6.0055 7.7930 | −0.551 | 0.0089 |
| Our DFT code | r2scan+rvv10 | 500 | Li4Ag4O8H8 | 9.568 | 26 | −35907.99084 | 6.0087 7.7714 | −0.600 | 0.0140 |
| Our DFT code | r2scan+rvv10 | 500 | Li4Ag4O8H8 | 9.649 | 26 | −35907.99786 | 5.9015 7.6683 | −0.919 | 0.0064 |
| Our DFT code | r2scan+rvv10 | 500 | Li4Ag4O8H8 | 9.641 | 26 | −35907.99892 | 5.9145 7.6736 | −0.902 | 0.0039 |
| Our DFT code | r2scan+rvv10 | 500 | Li4Ag4O8H8 | 9.645 | 26 | −35907.99883 | 5.9085 7.6701 | −0.916 | 0.0059 |
| Our DFT code | r2scan+rvv10 | 500 | Li4Ag4O8H8 | 10.873 | 26 | −35907.53751 | 4.5682 6.4563 | −1.712 | 0.0058 |
| Our DFT code | r2scan+rvv10 | 500 | Li4Ag4O8H8 | 10.816 | 26 | −35907.53877 | 4.6305 6.5109 | −1.557 | 0.0099 |
| Our DFT code | r2scan+rvv10 | 500 | Li4Ag4O8H8 | 10.811 | 26 | −35907.53941 | 4.6275 6.5135 | −1.609 | 0.0030 |
| Our DFT code | r2scan+rvv10 | 500 | Li4Ag4O8H8 | 10.743 | 26 | −35907.54112 | 4.6968 6.5721 | −1.566 | 0.0066 |
| Our DFT code | r2scan+rvv10 | 500 | Li4Ag4O8H8 | 10.698 | 26 | −35907.54118 | 4.7429 6.6121 | −1.468 | 0.0109 |
| Our DFT code | r2scan+rvv10 | 500 | Li4Ag4O8H8 | 10.720 | 26 | −35907.54128 | 4.7164 6.5958 | −1.513 | 0.0035 |
| Our DFT code | r2scan+rvv10 | 500 | Li4Ag4O8H8 | 10.793 | 26 | −35907.59524 | 4.6449 6.5280 | −1.549 | 0.0111 |
